# A search for the whole electrode reaction for F2-407: Zn5Fe5Co5Br24O3

Its self-consistent runs, the preliminary ones and those for corrections included. Energies and band edges depend on the cutoff and k-points, and different programs and functionals share no zero
| Program | Functional | Cutoff (eV) | Cell | Å³/atom | k-points | Energy (eV) | Pressure (GPa) | Largest force (eV/Å) |
| --- | --- | --- | --- | --- | --- | --- | --- | --- |
| VASP | r2scan+rvv10 (spin) | 500 | Co1Br2 | 25.939 | 12 | −41.90382 |  | 0.0261 |
| VASP | r2scan+rvv10 (spin) | 600 | Co1Br2 | 24.451 | 12 | −41.95502 | −0.033 | 0.0028 |
| VASP | r2scan+rvv10 | 500 | Co1Br2 | 24.451 | 12 | −40.50847 |  | 0.7872 |
| VASP | r2scan+rvv10 (spin) | 500 | Co1Br2 | 24.451 | 12 | −41.91760 |  | 0.0022 |
| VASP | r2scan+rvv10 (spin) | 500 | Co2Br4 | 24.451 | 13 | −83.82967 |  | 0.0178 |
| VASP | r2scan+rvv10 (spin) | 500 | Co1Br2 | 24.451 | 14 | −41.91975 |  | 0.0021 |
| VASP | r2scan+rvv10 (spin) | 500 | Co2Br4 | 24.451 | 7 | −83.84772 |  | 0.0096 |
| VASP | r2scan+rvv10 (spin) | 500 | Co2Br4 | 24.451 | 16 | −83.82930 |  | 0.0165 |
| VASP | r2scan+rvv10 (spin) | 600 | Co2Br4 | 24.451 | 25 | −83.92228 | −0.144 | 0.0092 |
| VASP | r2scan+rvv10 (spin) | 500 | Fe1Br2 | 27.953 | 21 | −43.25956 |  | 0.1040 |
| VASP | r2scan+rvv10 (spin) | 600 | Fe1Br2 | 25.204 | 34 | −43.48285 | −0.083 | 0.0092 |
| VASP | r2scan+rvv10 (spin) | 600 | Fe1Br2 | 25.177 | 21 | −43.47903 | −0.070 | 0.0049 |
| VASP | r2scan+rvv10 (spin) | 600 | Fe1Br2 | 25.177 | 78 | −43.35468 | −0.885 | 0.0967 |
| VASP | r2scan+rvv10 | 500 | Fe1Br2 | 25.177 | 53 | −41.77652 |  | 1.3097 |
| VASP | r2scan+rvv10 (spin) | 500 | Fe1Br2 | 25.177 | 53 | −43.29025 |  | 0.0918 |
| VASP | r2scan+rvv10 (spin) | 500 | Fe2Br4 | 25.177 | 30 | −86.85153 |  | 0.0278 |
| VASP | r2scan+rvv10 (spin) | 500 | Fe2Br4 | 25.177 | 46 | −86.80545 |  | 0.1073 |
| VASP | r2scan+rvv10 (spin) | 500 | Fe2Br4 | 25.177 | 32 | −86.57843 |  | 0.0852 |
| VASP | r2scan+rvv10 (spin) | 500 | Fe1Br2 | 25.177 | 60 | −43.28618 |  | 0.0898 |
| VASP | r2scan+rvv10 (spin) | 500 | Fe2Br4 | 25.177 | 34 | −86.43829 |  | 0.0760 |
| VASP | r2scan+rvv10 (spin) | 500 | Fe1Br2 | 25.177 | 60 | −43.28943 |  | 0.0910 |
| VASP | r2scan+rvv10 (spin) | 500 | Fe2Br4 | 25.177 | 50 | −86.84550 |  | 0.0437 |
| VASP | r2scan+rvv10 (spin) | 500 | Fe4Br8 | 25.177 | 20 | −173.61436 |  | 0.1052 |
| VASP | r2scan+rvv10 (spin) | 500 | Fe1Br2 | 25.177 | 57 | −43.29337 |  | 0.0927 |
| VASP | r2scan+rvv10 (spin) | 600 | Fe2Br4 | 25.072 | 11 | −86.92992 | 0.058 | 0.0086 |
| VASP | r2scan+rvv10 (spin) | 600 | Fe2Br4 | 25.068 | 14 | −86.96673 | −0.043 | 0.0012 |
| VASP | r2scan+rvv10 (spin) | 600 | Fe2Br4 | 25.068 | 46 | −86.56007 | −0.333 | 0.0472 |
| VASP | r2scan+rvv10 (spin) | 600 | Fe2Br4 | 25.068 | 91 | −86.56278 | −0.345 | 0.0470 |
| VASP | r2scan+rvv10 (spin) | 600 | Fe2Br4 | 25.128 | 91 | −86.94510 | −0.029 | 0.0085 |
| VASP | r2scan+rvv10 (spin) | 500 | Fe1Br2 | 27.953 | 53 | −43.25395 |  | 0.1001 |
| VASP | r2scan+rvv10 (spin) | 500 | Fe2Br4 | 27.953 | 34 | −86.35913 |  | 0.1101 |
| VASP | r2scan+rvv10 (spin) | 500 | Fe1Br2 | 27.953 | 60 | −43.25279 |  | 0.1001 |
| VASP | r2scan+rvv10 (spin) | 500 | Zn16Br32 | 32.265 | 3 | −602.11630 |  | 0.0382 |
| VASP | r2scan+rvv10 | 600 | Zn16Br32 | 28.784 | 3 | −602.57781 | 0.052 | 0.0067 |
| VASP | r2scan+rvv10 | 600 | Zn16Br32 | 28.829 | 3 | −602.57741 | −0.012 | 0.0020 |
| VASP | r2scan+rvv10 | 600 | Zn16Br32 | 28.829 | 5 | −602.65208 | 0.023 | 0.0067 |
| VASP | r2scan+rvv10 (spin) | 500 | Fe1Co1 | 11.441 | 19 | −29.52657 |  | 0.0000 |
| VASP | r2scan+rvv10 (spin) | 600 | Fe1Co1 | 11.267 | 40 | −29.61465 | 0.465 | 0.0000 |
| VASP | r2scan+rvv10 | 500 | Fe1Co1 | 11.267 | 85 | −27.00465 |  | 0.0000 |
| VASP | r2scan+rvv10 (spin) | 500 | Fe1Co1 | 11.267 | 85 | −29.52119 |  | 0.0000 |
| VASP | r2scan+rvv10 (spin) | 500 | Fe2Co2 | 11.267 | 45 | −57.33778 |  | 0.0000 |
| VASP | r2scan+rvv10 (spin) | 500 | Fe2Co2 | 11.267 | 189 | −57.02414 |  | 0.0000 |
| VASP | r2scan+rvv10 (spin) | 500 | Fe2Co2 | 11.267 | 115 | −57.51061 |  | 1.0443 |
| VASP | r2scan+rvv10 (spin) | 500 | Fe4Co4 | 11.267 | 65 | −114.41456 |  | 0.0000 |
| VASP | r2scan+rvv10 (spin) | 500 | Fe4Co4 | 11.267 | 65 | −118.08455 |  | 0.0000 |
| VASP | r2scan+rvv10 (spin) | 600 | Fe1Co1 | 11.267 | 168 | −29.61824 | 0.416 | 0.0000 |
| VASP | r2scan+rvv10 (spin) | 500 | Fe6O8 | 10.751 | 4 | −159.30043 |  | 0.0158 |
| VASP | r2scan+rvv10 (spin) | 600 | Fe6O8 | 10.684 | 8 | −159.68650 | 0.069 | 0.0109 |
| VASP | r2scan+rvv10 | 500 | Fe6O8 | 10.684 | 10 | −150.12415 |  | 0.5139 |
| VASP | r2scan+rvv10 (spin) | 500 | Fe6O8 | 10.684 | 10 | −159.29487 |  | 0.0166 |
| VASP | r2scan+rvv10 (spin) | 500 | Fe6O8 | 10.684 | 18 | −159.90878 |  | 0.4779 |
| VASP | r2scan+rvv10 (spin) | 500 | Fe6O8 | 10.684 | 10 | −160.63191 |  | 0.5359 |
| VASP | r2scan+rvv10 (spin) | 600 | Fe6O8 | 10.322 | 8 | −161.19161 | 0.024 | 0.0008 |
| VASP | r2scan+rvv10 (spin) | 600 | Fe6O8 | 10.322 | 20 | −161.19141 | −0.155 | 0.0283 |
| VASP | r2scan+rvv10 (spin) | 500 | Co1Br2 | 27.670 | 21 | −41.87142 |  | 0.0105 |
| VASP | r2scan+rvv10 (spin) | 600 | Co1Br2 | 24.403 | 18 | −41.95515 | −0.082 | 0.0071 |
| VASP | r2scan+rvv10 (spin) | 600 | Co1Br2 | 24.368 | 18 | −41.95374 | 0.041 | 0.0013 |
| VASP | r2scan+rvv10 | 500 | Co1Br2 | 24.368 | 21 | −40.49666 |  | 0.7945 |
| VASP | r2scan+rvv10 (spin) | 500 | Co1Br2 | 24.368 | 21 | −41.91926 |  | 0.0030 |
| VASP | r2scan+rvv10 (spin) | 500 | Co2Br4 | 24.368 | 18 | −83.82878 |  | 0.0180 |
| VASP | r2scan+rvv10 (spin) | 500 | Co1Br2 | 24.368 | 21 | −41.91989 |  | 0.0033 |
| VASP | r2scan+rvv10 (spin) | 500 | Co2Br4 | 24.368 | 12 | −83.84573 |  | 0.0102 |
| VASP | r2scan+rvv10 (spin) | 500 | Co1Br2 | 24.368 | 21 | −41.91866 |  | 0.0033 |
| VASP | r2scan+rvv10 (spin) | 500 | Co2Br4 | 24.368 | 20 | −83.82981 |  | 0.0153 |
| VASP | r2scan+rvv10 (spin) | 500 | Co1Br2 | 24.368 | 26 | −41.91823 |  | 0.0017 |
| VASP | r2scan+rvv10 (spin) | 600 | Co2Br4 | 24.172 | 9 | −83.92082 | −0.038 | 0.0020 |
| VASP | r2scan+rvv10 (spin) | 600 | Co2Br4 | 24.172 | 50 | −83.92271 | 0.018 | 0.0023 |
| VASP | r2scan+rvv10 (spin) | 500 | Co1Br2 | 27.670 | 53 | −41.87150 |  | 0.0114 |
| VASP | r2scan+rvv10 (spin) | 500 | Co2Br4 | 27.670 | 34 | −83.72855 |  | 0.0090 |
| VASP | r2scan+rvv10 (spin) | 500 | Co1Br2 | 27.670 | 60 | −41.87136 |  | 0.0106 |
| VASP | r2scan+rvv10 (spin) | 500 | Fe1Br2 | 27.713 | 12 | −43.23833 |  | 0.0829 |
| VASP | r2scan+rvv10 (spin) | 600 | Fe1Br2 | 24.660 | 24 | −43.35146 | 0.010 | 0.0027 |
| VASP | r2scan+rvv10 (spin) | 600 | Fe1Br2 | 24.644 | 24 | −43.35137 | 0.007 | 0.0002 |
| VASP | r2scan+rvv10 | 500 | Fe1Br2 | 24.644 | 31 | −41.86005 |  | 1.3206 |
| VASP | r2scan+rvv10 (spin) | 500 | Fe1Br2 | 24.644 | 31 | −43.30687 |  | 0.0009 |
| VASP | r2scan+rvv10 (spin) | 500 | Fe2Br4 | 24.644 | 43 | −86.82554 |  | 0.0683 |
| VASP | r2scan+rvv10 (spin) | 500 | Fe1Br2 | 24.644 | 38 | −43.30623 |  | 0.0004 |
| VASP | r2scan+rvv10 (spin) | 500 | Fe2Br4 | 24.644 | 19 | −86.61919 |  | 0.0047 |
| VASP | r2scan+rvv10 (spin) | 500 | Fe2Br4 | 24.644 | 39 | −86.46294 |  | 0.0678 |
| VASP | r2scan+rvv10 (spin) | 500 | Fe1Br2 | 24.640 | 47 | −43.28782 |  | 0.0412 |
| VASP | r2scan+rvv10 (spin) | 500 | Fe1Br2 | 24.644 | 24 | −43.29173 |  | 0.0047 |
| VASP | r2scan+rvv10 (spin) | 500 | Fe1Br2 | 24.640 | 47 | −43.28959 |  | 0.0386 |
| VASP | r2scan+rvv10 (spin) | 500 | Fe2Br4 | 24.640 | 38 | −86.84457 |  | 0.0887 |
| VASP | r2scan+rvv10 (spin) | 500 | Fe2Br4 | 24.640 | 38 | −86.83941 |  | 0.0341 |
| VASP | r2scan+rvv10 (spin) | 600 | Fe2Br4 | 25.026 | 13 | −86.94225 | −0.031 | 0.0109 |
| VASP | r2scan+rvv10 (spin) | 600 | Fe2Br4 | 24.994 | 23 | −86.96816 | 0.016 | 0.0040 |
| VASP | r2scan+rvv10 (spin) | 600 | Fe2Br4 | 25.026 | 40 | −86.57708 | −0.447 | 0.1206 |
| VASP | r2scan+rvv10 (spin) | 600 | Fe2Br4 | 25.026 | 85 | −86.94349 | 0.134 | 0.0102 |
| VASP | r2scan+rvv10 (spin) | 600 | Fe2Br4 | 24.994 | 68 | −86.96907 | 0.155 | 0.0032 |
| VASP | r2scan+rvv10 (spin) | 500 | Fe1Br2 | 27.713 | 28 | −43.25767 |  | 0.0823 |
| VASP | r2scan+rvv10 (spin) | 500 | Fe2Br4 | 27.713 | 34 | −86.74736 |  | 0.0643 |
| VASP | r2scan+rvv10 (spin) | 500 | Fe1Br2 | 27.713 | 29 | −43.26091 |  | 0.0846 |
| VASP | r2scan+rvv10 (spin) | 500 | Fe1Br2 | 24.994 | 56 | −43.28435 |  | 0.0620 |
| VASP | r2scan+rvv10 (spin) | 500 | Fe2Br4 | 24.994 | 28 | −86.85393 |  | 0.0086 |
| VASP | r2scan+rvv10 (spin) | 500 | Fe1Br2 | 24.994 | 56 | −43.41373 |  | 0.0892 |
| VASP | r2scan+rvv10 (spin) | 500 | Fe2Br4 | 24.994 | 28 | −86.82930 |  | 0.0751 |
| VASP | r2scan+rvv10 (spin) | 500 | Fe2Br4 | 24.994 | 28 | −86.85354 |  | 0.0049 |
| VASP | r2scan+rvv10 (spin) | 500 | Fe2Br4 | 24.994 | 28 | −86.85026 |  | 0.0504 |
| VASP | r2scan+rvv10 (spin) | 500 | Fe2Br4 | 24.994 | 28 | −86.85166 |  | 0.0444 |
| VASP | r2scan+rvv10 (spin) | 600 | Fe2Br4 | 25.004 | 23 | −86.96786 | −0.011 | 0.0075 |
| VASP | r2scan+rvv10 (spin) | 600 | Fe2Br4 | 25.004 | 68 | −86.96889 | 0.120 | 0.0085 |
| VASP | r2scan+rvv10 (spin) | 500 | Co4Fe3 | 11.392 | 15 | −102.34372 |  | 0.2211 |
| VASP | r2scan+rvv10 (spin) | 600 | Co4Fe3 | 11.193 | 21 | −102.79098 | 0.236 | 0.0144 |
| VASP | r2scan+rvv10 | 500 | Co4Fe3 | 11.193 | 40 | −94.14647 |  | 0.0155 |
| VASP | r2scan+rvv10 (spin) | 500 | Co4Fe3 | 11.193 | 40 | −102.43552 |  | 0.0932 |
| VASP | r2scan+rvv10 (spin) | 500 | Co4Fe3 | 11.193 | 40 | −100.72948 |  | 0.7943 |
| VASP | r2scan+rvv10 (spin) | 500 | Co4Fe3 | 11.193 | 40 | −99.20330 |  | 0.9741 |
| VASP | r2scan+rvv10 (spin) | 500 | Co4Fe3 | 11.193 | 40 | −100.72038 |  | 0.2774 |
| VASP | r2scan+rvv10 (spin) | 500 | Co4Fe3 | 11.193 | 40 | −102.43552 |  | 0.0964 |
| VASP | r2scan+rvv10 (spin) | 500 | Co8Fe6 | 11.193 | 51 | −198.19064 |  | 0.2708 |
| VASP | r2scan+rvv10 (spin) | 500 | Co4Fe3 | 11.193 | 51 | −102.45647 |  | 0.0573 |
| VASP | r2scan+rvv10 (spin) | 500 | Co8Fe6 | 11.193 | 28 | −203.58540 |  | 0.5547 |
| VASP | r2scan+rvv10 (spin) | 500 | Co8Fe6 | 11.193 | 51 | −198.39529 |  | 0.3334 |
| VASP | r2scan+rvv10 (spin) | 600 | Co4Fe3 | 11.193 | 72 | −102.80387 | 0.191 | 0.0342 |
| VASP | r2scan+rvv10 (spin) | 500 | Fe6O8 | 10.750 | 4 | −159.30087 |  | 0.0316 |
| VASP | r2scan+rvv10 (spin) | 600 | Fe6O8 | 10.683 | 8 | −159.68686 | −0.017 | 0.0126 |
| VASP | r2scan+rvv10 | 500 | Fe6O8 | 10.683 | 10 | −150.12863 |  | 0.5131 |
| VASP | r2scan+rvv10 (spin) | 500 | Fe6O8 | 10.683 | 10 | −159.29548 |  | 0.0145 |
| VASP | r2scan+rvv10 (spin) | 500 | Fe6O8 | 10.683 | 18 | −159.90998 |  | 0.4771 |
| VASP | r2scan+rvv10 (spin) | 500 | Fe6O8 | 10.683 | 10 | −160.63378 |  | 0.5348 |
| VASP | r2scan+rvv10 (spin) | 600 | Fe6O8 | 10.308 | 8 | −161.18988 | 0.268 | 0.0123 |
| VASP | r2scan+rvv10 (spin) | 600 | Fe6O8 | 10.308 | 20 | −161.19235 | 0.135 | 0.0396 |
| VASP | r2scan+rvv10 (spin) | 500 | Li1Br1 | 20.878 | 10 | −20.60768 |  | 0.0000 |
| VASP | r2scan+rvv10 | 600 | Li1Br1 | 20.242 | 8 | −20.60864 | 0.021 | 0.0000 |
| VASP | r2scan+rvv10 | 600 | Li1Br1 | 20.242 | 29 | −20.61835 | −0.082 | 0.0000 |
| VASP | r2scan+rvv10 (spin) | 500 | Fe5Co3 | 11.393 | 8 | −119.17924 |  | 0.0000 |
| VASP | r2scan+rvv10 (spin) | 600 | Fe5Co3 | 11.312 | 10 | −119.55091 | 0.194 | 0.0000 |
| VASP | r2scan+rvv10 | 500 | Fe5Co3 | 11.312 | 20 | −109.05511 |  | 0.0000 |
| VASP | r2scan+rvv10 (spin) | 500 | Fe5Co3 | 11.312 | 20 | −119.06157 |  | 0.0000 |
| VASP | r2scan+rvv10 (spin) | 500 | Fe5Co3 | 11.312 | 20 | −117.32311 |  | 0.0000 |
| VASP | r2scan+rvv10 (spin) | 500 | Fe5Co3 | 11.312 | 20 | −117.32320 |  | 0.0000 |
| VASP | r2scan+rvv10 (spin) | 500 | Fe5Co3 | 11.312 | 64 | −115.48616 |  | 0.0000 |
| VASP | r2scan+rvv10 (spin) | 500 | Fe10Co6 | 11.312 | 14 | −231.69335 |  | 0.7755 |
| VASP | r2scan+rvv10 (spin) | 500 | Fe5Co3 | 11.312 | 22 | −119.06931 |  | 0.0000 |
| VASP | r2scan+rvv10 (spin) | 500 | Fe10Co6 | 11.312 | 14 | −231.30638 |  | 0.0701 |
| VASP | r2scan+rvv10 (spin) | 600 | Fe5Co3 | 11.312 | 29 | −119.48028 | −0.944 | 0.0000 |
| VASP | r2scan+rvv10 (spin) | 500 | Zn13Co1 | 13.869 | 12 | −125.07083 |  | 0.0993 |
| VASP | r2scan+rvv10 (spin) | 600 | Zn13Co1 | 13.648 | 16 | −124.97274 | 0.129 | 0.0061 |
| VASP | r2scan+rvv10 (spin) | 600 | Zn13Co1 | 13.658 | 16 | −124.97254 | −0.156 | 0.0061 |
| VASP | r2scan+rvv10 (spin) | 500 | Zn13Co1 | 13.648 | 44 | −125.03292 |  | 0.0558 |
| VASP | r2scan+rvv10 | 500 | Zn13Co1 | 13.648 | 44 | −125.03291 |  | 0.0619 |
| VASP | r2scan+rvv10 | 600 | Zn13Co1 | 13.648 | 76 | −125.02813 | −0.075 | 0.0458 |
| VASP | r2scan+rvv10 (spin) | 500 | Zn2O2 | 11.788 | 21 | −35.15906 |  | 0.0176 |
| VASP | r2scan+rvv10 | 600 | Zn2O2 | 11.757 | 10 | −35.15202 | −0.087 | 0.0009 |
| VASP | r2scan+rvv10 | 600 | Zn2O2 | 11.757 | 48 | −35.15797 | −0.015 | 0.0007 |
| VASP | r2scan+rvv10 (spin) | 500 | Fe4Co3 | 11.515 | 15 | −103.66356 |  | 0.1160 |
| VASP | r2scan+rvv10 (spin) | 600 | Fe4Co3 | 11.350 | 21 | −104.13222 | 0.267 | 0.0301 |
| VASP | r2scan+rvv10 | 500 | Fe4Co3 | 11.350 | 40 | −94.94002 |  | 0.2567 |
| VASP | r2scan+rvv10 (spin) | 500 | Fe4Co3 | 11.350 | 40 | −103.75495 |  | 0.0643 |
| VASP | r2scan+rvv10 (spin) | 500 | Fe4Co3 | 11.350 | 40 | −102.09785 |  | 0.8107 |
| VASP | r2scan+rvv10 (spin) | 500 | Fe4Co3 | 11.350 | 40 | −100.75864 |  | 1.1758 |
| VASP | r2scan+rvv10 (spin) | 500 | Fe4Co3 | 11.350 | 40 | −103.75494 |  | 0.0634 |
| VASP | r2scan+rvv10 (spin) | 500 | Fe4Co3 | 11.350 | 40 | −103.75491 |  | 0.0627 |
| VASP | r2scan+rvv10 (spin) | 500 | Fe4Co3 | 11.350 | 40 | −101.99406 |  | 0.8727 |
| VASP | r2scan+rvv10 (spin) | 500 | Fe4Co3 | 11.350 | 40 | −103.75495 |  | 0.0627 |
| VASP | r2scan+rvv10 (spin) | 500 | Fe8Co6 | 11.350 | 28 | −205.71031 |  | 0.3823 |
| VASP | r2scan+rvv10 (spin) | 500 | Fe8Co6 | 11.350 | 51 | −200.70604 |  | 0.5465 |
| VASP | r2scan+rvv10 (spin) | 500 | Fe4Co3 | 11.350 | 51 | −103.77721 |  | 0.0466 |
| VASP | r2scan+rvv10 (spin) | 600 | Fe4Co3 | 11.350 | 72 | −104.15097 | −0.211 | 0.0491 |
| VASP | r2scan+rvv10 (spin) | 500 | Fe1Co1 | 11.238 | 30 | −29.50171 |  | 0.0000 |
| VASP | r2scan+rvv10 (spin) | 600 | Fe1Co1 | 11.275 | 90 | −29.62016 | −0.062 | 0.0000 |
| VASP | r2scan+rvv10 | 500 | Fe1Co1 | 11.275 | 168 | −27.00294 |  | 0.0000 |
| VASP | r2scan+rvv10 (spin) | 500 | Fe1Co1 | 11.275 | 168 | −29.51557 |  | 0.0000 |
| VASP | r2scan+rvv10 (spin) | 500 | Fe2Co2 | 11.275 | 102 | −57.33475 |  | 0.0000 |
| VASP | r2scan+rvv10 (spin) | 500 | Fe1Co1 | 11.275 | 201 | −29.51371 |  | 0.0000 |
| VASP | r2scan+rvv10 (spin) | 500 | Fe2Co2 | 11.275 | 160 | −57.02420 |  | 0.0000 |
| VASP | r2scan+rvv10 (spin) | 500 | Fe1Co1 | 11.275 | 180 | −29.51478 |  | 0.0000 |
| VASP | r2scan+rvv10 (spin) | 500 | Fe2Co2 | 11.275 | 180 | −57.50627 |  | 1.0326 |
| VASP | r2scan+rvv10 (spin) | 500 | Fe1Co1 | 11.275 | 180 | −29.51688 |  | 0.0000 |
| VASP | r2scan+rvv10 (spin) | 500 | Fe4Co4 | 11.275 | 93 | −114.41502 |  | 0.0000 |
| VASP | r2scan+rvv10 (spin) | 500 | Fe4Co4 | 11.275 | 93 | −118.05491 |  | 0.0000 |
| VASP | r2scan+rvv10 (spin) | 600 | Fe1Co1 | 11.275 | 392 | −29.61837 | 0.271 | 0.0000 |
| VASP | r2scan+rvv10 (spin) | 500 | Zn22Co4 | 13.246 | 4 | −244.47100 |  | 0.1760 |
| VASP | r2scan+rvv10 (spin) | 600 | Zn22Co4 | 13.098 | 4 | −244.62916 | −0.015 | 0.0118 |
| VASP | r2scan+rvv10 | 500 | Zn22Co4 | 13.098 | 10 | −244.07916 |  | 0.1642 |
| VASP | r2scan+rvv10 (spin) | 500 | Zn22Co4 | 13.098 | 10 | −244.07406 |  | 0.1425 |
| VASP | r2scan+rvv10 (spin) | 500 | Zn22Co4 | 13.098 | 10 | −244.21860 |  | 0.0665 |
| VASP | r2scan+rvv10 (spin) | 500 | Zn22Co4 | 13.098 | 18 | −244.11837 |  | 0.0858 |
| VASP | r2scan+rvv10 (spin) | 600 | Zn22Co4 | 13.098 | 16 | −244.32121 | −0.064 | 0.0288 |
